# A swap for F1-1: TaTi4NbVPS16Cl4

Its self-consistent runs, the preliminary ones and those for corrections included. Energies and band edges depend on the cutoff and k-points, and different programs and functionals share no zero. A gap that is reported also takes in k-points off these meshes
| Program | Functional | Cutoff (eV) | Cell | Å³/atom | k-points | Energy (eV) | Band edges on its mesh (eV) | Pressure (GPa) | Largest force (eV/Å) |
| --- | --- | --- | --- | --- | --- | --- | --- | --- | --- |
| Our DFT code | r2scan+rvv10 (spin) | 500 | Ti8Ta2Nb2V2P2S32Cl8 | 19.936 | 8 | −94083.80210 |  | 0.118 | 0.1252 |
| Our DFT code | r2scan+rvv10 (spin) | 500 | Ti8Ta2Nb2V2P2S32Cl8 | 19.983 | 13 | −94083.81572 |  | 0.001 | 0.0024 |
| Our DFT code | r2scan+rvv10 (spin) | 500 | Ti8Ta2Nb2V2P2S32Cl8 | 19.983 | 36 | −94083.81555 |  | 0.001 | 0.0025 |
| Our DFT code | r2scan+rvv10 (spin) | 500 | Ti8Ta2Nb2V2P2S32Cl8 | 19.983 | 19 | −94083.81622 | 7.8894 8.2930 | −0.001 | 0.0054 |
| Our DFT code | r2scan+rvv10 (spin) | 500 | V4Ti16Ta4Nb4P4S64Cl16 | 19.983 | 4 | −188167.43946 |  | 0.011 | 0.0168 |
| Our DFT code | r2scan+rvv10 (spin) | 500 | V4Ti16Ta4Nb4P4S64Cl16 | 19.983 | 4 | −188167.36541 |  | 0.004 | 0.2017 |
| Our DFT code | r2scan+rvv10 (spin) | 500 | V4Ti16Ta4Nb4P4S64Cl16 | 19.983 | 4 | −188167.37769 |  | −0.001 | 0.1609 |
| Our DFT code | r2scan+rvv10 (spin) | 500 | V4Ti16Ta4Nb4P4S64Cl16 | 19.983 | 4 | −188167.43946 |  | 0.011 | 0.0169 |
| Our DFT code | r2scan+rvv10 (spin) | 500 | Ti16V4Ta4Nb4P4S64Cl16 | 19.983 | 4 | −188167.43911 |  | 0.011 | 0.0183 |
| Our DFT code | r2scan+rvv10 (spin) | 500 | Ti16V4Ta4Nb4P4S64Cl16 | 19.983 | 4 | −188167.37254 |  | 0.004 | 0.1636 |
| Our DFT code | r2scan+rvv10 (spin) | 500 | Ti16V4Ta4Nb4P4S64Cl16 | 19.983 | 4 | −188167.37117 |  | 0.000 | 0.1642 |
| Our DFT code | r2scan+rvv10 (spin) | 500 | Ti16V4Ta4Nb4P4S64Cl16 | 19.983 | 4 | −188167.43911 |  | 0.011 | 0.0182 |
| Our DFT code | r2scan+rvv10 (spin) | 500 | Ti16Nb4Ta4V4P4S64Cl16 | 19.983 | 4 | −188167.52823 |  | −0.030 | 0.0181 |
| Our DFT code | r2scan+rvv10 (spin) | 500 | Ti16Nb4Ta4V4P4S64Cl16 | 19.983 | 4 | −188167.52823 |  | −0.030 | 0.0180 |
| Our DFT code | r2scan+rvv10 (spin) | 500 | Ti8Ta2Nb2V2P2S32Cl8 | 19.983 | 28 | −94083.81619 | 7.8895 8.2930 | −0.001 | 0.0054 |
| Our DFT code | r2scan+rvv10 (spin) | 500 | Ti8Ta2Nb2V2P2S32Cl8 | 19.983 | 19 | −94083.81622 | 7.8895 8.2930 |  |  |
| Our DFT code | r2scan+rvv10 (spin) | 500 | Ti8Ta2Nb2V2P2S32Cl8 | 19.983 | 8 | −94083.80767 |  | 0.011 | 0.0207 |
| Our DFT code | r2scan+rvv10 (spin) | 500 | Ti16Nb4Ta4V4P4S64Cl16 | 19.983 | 14 | −188167.54636 |  | −0.041 | 0.0352 |
| Our DFT code | r2scan+rvv10 (spin) | 500 | V4Ti16Ta4Nb4P4S64Cl16 | 19.983 | 14 | −188167.45557 |  | −0.000 | 0.0291 |
| Our DFT code | r2scan+rvv10 (spin) | 500 | Ti16V4Ta4Nb4P4S64Cl16 | 19.983 | 14 | −188167.45483 |  | 0.000 | 0.0290 |
| Our DFT code | r2scan+rvv10 (spin) | 500 | Ti16Ta4Nb4V4P4S64Cl16 | 19.983 | 4 | −188167.61537 |  | 0.008 | 0.0223 |
